# Searches of neighbouring compositions: BaReMo5

DFT here is VASP in r²SCAN+rVV10. “The potential” is a learned interatomic potential.

ReMo5, as DFT relaxed it:
Cmmm; a 6.285, b 26.544, c 4.429, α 90.0, β 90.0, γ 90.0
Re 4j 0.500 0.834 0.500
Re 4i 0.000 0.917 0.000
Mo 4i 0.500 0.916 0.000
Mo 4j 0.000 0.834 0.500
Mo 8p 0.250 0.833 0.000
Mo 4f 0.750 0.750 0.500
Mo 4g 0.250 0.000 0.000
Mo 4i 0.000 0.750 0.000
Mo 8q 0.750 0.917 0.500
Mo 2c 0.500 0.000 0.500
Mo 2d 0.000 0.000 0.500
Re has 14 neighbours at 2.71–3.14 Å; Mo has 14 neighbours at 2.70–3.15 Å.

The relaxation of ReMo5 on the coarser k-mesh, printed by the script:
step   energy/eV  volume/Å³  force/(eV/Å)  pressure/GPa  cycles
   1  -748.17352    371.178        0.0437        -1.285      33
   2  -748.18541    369.442        0.0107         0.048      14

VASP's OSZICAR for ReMo5, on the final 8×6×3 k-mesh:
       N       E                     dE             d eps       ncg     rms          rms(c)
DAV:   1    -0.759187536249E+03   -0.75919E+03   -0.36683E+01 29068   0.366E+01    0.192E+01
DAV:   2    -0.837872037672E+03   -0.78685E+02   -0.30648E+02 31612   0.658E+01    0.770E+01
DAV:   3    -0.739413010681E+03    0.98459E+02   -0.19555E+02 31148   0.406E+01    0.127E+01
DAV:   4    -0.747600442105E+03   -0.81874E+01   -0.40190E+01 29092   0.172E+01    0.423E+01
DAV:   5    -0.748234901173E+03   -0.63446E+00   -0.47784E+00 29940   0.692E+00    0.505E+01
DAV:   6    -0.748287162572E+03   -0.52261E-01   -0.79813E-01 28588   0.226E+00    0.528E+01
DAV:   7    -0.748373328148E+03   -0.86166E-01   -0.59463E-01 29252   0.347E+00    0.549E+01
DAV:   8    -0.748808259932E+03   -0.43493E+00   -0.22657E+00 28052   0.870E+00    0.621E+01
DAV:   9    -0.748992918290E+03   -0.18466E+00   -0.80777E-01 29356   0.460E+00    0.671E+01
DAV:  10    -0.749132790902E+03   -0.13987E+00   -0.33590E-01 27924   0.264E+00    0.739E+01
DAV:  11    -0.749046846811E+03    0.85944E-01   -0.12169E-01 30796   0.186E+00    0.784E+01
DAV:  12    -0.749053445034E+03   -0.65982E-02   -0.22142E-01 30428   0.239E+00    0.843E+01
DAV:  13    -0.749072897143E+03   -0.19452E-01   -0.10157E-01 29148   0.121E+00    0.882E+01
DAV:  14    -0.749065761139E+03    0.71360E-02   -0.11538E-02 29692   0.513E-01    0.865E+01
DAV:  15    -0.749031094687E+03    0.34666E-01   -0.31702E-03 28372   0.255E-01    0.845E+01
DAV:  16    -0.748727026993E+03    0.30407E+00   -0.20303E-01 29004   0.219E+00    0.660E+01
DAV:  17    -0.748396638471E+03    0.33039E+00   -0.58762E-01 29268   0.359E+00    0.388E+01
DAV:  18    -0.748303533424E+03    0.93105E-01   -0.29606E-01 30028   0.229E+00    0.141E+01
DAV:  19    -0.748263682273E+03    0.39851E-01   -0.74676E-02 29300   0.123E+00    0.428E+00
DAV:  20    -0.748224791631E+03    0.38891E-01   -0.45518E-02 27588   0.893E-01    0.364E+00
DAV:  21    -0.748173138270E+03    0.51653E-01   -0.15998E-01 29516   0.235E+00    0.153E+01
DAV:  22    -0.748184965808E+03   -0.11828E-01   -0.42123E-02 28388   0.694E-01    0.128E+01
DAV:  23    -0.748176013865E+03    0.89519E-02   -0.15983E-02 26876   0.473E-01    0.828E+00
DAV:  24    -0.748167889130E+03    0.81247E-02   -0.30204E-02 26884   0.782E-01    0.291E+00
DAV:  25    -0.748167859868E+03    0.29262E-04   -0.48446E-03 31036   0.292E-01    0.180E+00
DAV:  26    -0.748168057582E+03   -0.19771E-03   -0.70613E-04 28396   0.152E-01    0.206E+00
DAV:  27    -0.748167786609E+03    0.27097E-03   -0.10717E-03 29012   0.202E-01    0.416E-01
DAV:  28    -0.748167778578E+03    0.80312E-05   -0.42169E-04 29884   0.784E-02    0.496E-01
DAV:  29    -0.748167771359E+03    0.72185E-05   -0.48799E-05 20948   0.379E-02    0.426E-01
DAV:  30    -0.748167738951E+03    0.32408E-04   -0.79559E-05 22220   0.403E-02    0.384E-01
DAV:  31    -0.748167726544E+03    0.12406E-04   -0.32975E-05 17820   0.253E-02    0.275E-01
DAV:  32    -0.748167717347E+03    0.91978E-05   -0.13184E-05 13300   0.232E-02    0.214E-01
DAV:  33    -0.748167711977E+03    0.53701E-05   -0.15531E-05 13748   0.154E-02
   1 F= -.74816771E+03 E0= -.74811909E+03  d E =-.972449E-01

Re2Mo, as DFT relaxed it:
Pm; a 2.740, b 4.443, c 29.530, α 90.0, β 91.0, γ 90.0
Re 1b 0.505 0.500 0.184
Re 1b 0.954 0.500 0.105
Re 1a 0.460 0.000 0.134
Re 1b 0.443 0.500 0.025
Re 1a 0.952 0.000 0.052
Re 1b 0.221 0.500 0.267
Re 1b 0.396 0.500 0.700
Re 1a 0.898 0.000 0.729
Re 1b 0.917 0.500 0.616
Re 1a 0.346 0.000 0.650
Re 1b 0.934 0.500 0.944
Re 1a 0.438 0.000 0.971
Re 1b 0.419 0.500 0.863
Re 1a 0.922 0.000 0.890
Re 1b 0.904 0.500 0.782
Re 1a 0.412 0.000 0.809
Mo 1a 0.897 0.000 0.220
Mo 1b 0.585 0.500 0.439
Mo 1a 0.924 0.000 0.482
Mo 1b 0.907 0.500 0.352
Mo 1a 0.243 0.000 0.395
Mo 1a 0.566 0.000 0.308
Mo 1b 0.267 0.500 0.526
Mo 1a 0.605 0.000 0.568
Re has 11 to 14 neighbours at 2.55–3.25 Å; Mo has 8 to 14 neighbours at 2.55–3.16 Å.

The relaxation of Re2Mo on the coarser k-mesh, printed by the script:
step    energy/eV  volume/Å³  force/(eV/Å)  pressure/GPa  cycles
   1  -1074.28229    361.182        0.2318         -1.79      29
   2  -1074.31009    359.225        0.0496         0.114      27
   3  -1074.31118    359.272         0.009         0.087      36
   4  -1074.22149    359.272        0.1045         0.016      29
   5  -1074.23132    359.351        0.0231        -0.059      32

VASP's OSZICAR for Re2Mo, on the final 12×8×1 k-mesh:
       N       E                     dE             d eps       ncg     rms          rms(c)
DAV:   1     0.497639364267E+04    0.49764E+04   -0.24978E+05 15444   0.213E+03
DAV:   2    -0.647238903684E+03   -0.56236E+04   -0.54483E+04 20430   0.944E+02
DAV:   3    -0.128063135131E+04   -0.63339E+03   -0.60067E+03 24804   0.301E+02
DAV:   4    -0.132664476387E+04   -0.46013E+02   -0.42823E+02 24237   0.666E+01
DAV:   5    -0.133217235125E+04   -0.55276E+01   -0.52736E+01 24516   0.185E+01
DAV:   6    -0.133306584528E+04   -0.89349E+00   -0.85444E+00 24498   0.541E+00    0.197E+02
DAV:   7    -0.108090069129E+04    0.25217E+03   -0.22993E+01 19413   0.219E+01    0.159E+02
DAV:   8    -0.107625510131E+04    0.46456E+01   -0.15516E+01 21294   0.145E+01    0.124E+02
DAV:   9    -0.107461292021E+04    0.16422E+01   -0.34001E+01 20106   0.207E+01    0.570E+01
DAV:  10    -0.107829842571E+04   -0.36855E+01   -0.22796E+01 19971   0.148E+01    0.340E+01
DAV:  11    -0.107921177080E+04   -0.91335E+00   -0.57601E+00 20079   0.784E+00    0.288E+01
DAV:  12    -0.107812563932E+04    0.10861E+01   -0.10776E+00 21654   0.357E+00    0.266E+01
DAV:  13    -0.107657757761E+04    0.15481E+01   -0.48790E+00 22788   0.892E+00    0.191E+01
DAV:  14    -0.107453853087E+04    0.20390E+01   -0.74405E+00 19917   0.973E+00    0.800E+00
DAV:  15    -0.107433168191E+04    0.20685E+00   -0.12719E+00 22311   0.406E+00    0.449E+00
DAV:  16    -0.107431991736E+04    0.11765E-01   -0.36279E-01 21933   0.166E+00    0.415E+00
DAV:  17    -0.107433685272E+04   -0.16935E-01   -0.92619E-02 22293   0.905E-01    0.354E+00
DAV:  18    -0.107430141610E+04    0.35437E-01   -0.53942E-02 20565   0.725E-01    0.282E+00
DAV:  19    -0.107430317781E+04   -0.17617E-02   -0.25180E-02 22887   0.514E-01    0.284E+00
DAV:  20    -0.107427733149E+04    0.25846E-01   -0.47021E-02 19908   0.812E-01    0.177E+00
DAV:  21    -0.107427274119E+04    0.45903E-02   -0.46676E-02 20628   0.749E-01    0.715E-01
DAV:  22    -0.107427283012E+04   -0.88926E-04   -0.47279E-03 21303   0.279E-01    0.619E-01
DAV:  23    -0.107427236937E+04    0.46075E-03   -0.26137E-03 21114   0.175E-01    0.474E-01
DAV:  24    -0.107427236960E+04   -0.22515E-06   -0.56069E-04 23130   0.727E-02    0.414E-01
DAV:  25    -0.107427225312E+04    0.11648E-03   -0.74485E-05 16677   0.385E-02    0.381E-01
DAV:  26    -0.107427207057E+04    0.18255E-03   -0.10334E-03 21042   0.128E-01    0.230E-01
DAV:  27    -0.107427209620E+04   -0.25626E-04   -0.18245E-04 21429   0.533E-02    0.180E-01
DAV:  28    -0.107427209919E+04   -0.29883E-05   -0.76283E-06 10206   0.161E-02
   1 F= -.10742721E+04 E0= -.10742313E+04  d E =-.815110E-01

ReMo2, as DFT relaxed it:
C2/m; a 17.939, b 4.416, c 7.655, α 90.0, β 115.2, γ 90.0
Re 4i 0.168 0.500 0.667
Re 4i 0.389 0.000 0.724
Re 4i 0.111 0.000 0.780
Mo 4i 0.444 0.500 0.608
Mo 4i 0.277 0.000 0.942
Mo 4i 0.055 0.500 0.886
Mo 2d 0.000 0.500 0.500
Mo 4i 0.333 0.500 0.833
Mo 4i 0.278 0.500 0.446
Mo 2a 0.000 0.000 0.000
Re has 14 neighbours at 2.69–3.14 Å; Mo has 14 neighbours at 2.69–3.14 Å.

The relaxation of ReMo2 on the coarser k-mesh, printed by the script:
step   energy/eV  volume/Å³  force/(eV/Å)  pressure/GPa  cycles
   1  -642.31559    275.693        0.1346        -1.514      18
   2  -642.33505    274.249         0.092         0.121      18
   3  -642.33636    274.283        0.0241         0.075      15
   4  -642.33672    274.366        0.0091        -0.023      20
   5  -642.35002    274.366         0.124         0.041      18
   6  -642.35563    274.371        0.0543          0.02      13
   7  -642.35648    274.399        0.0198        -0.006      17

VASP's OSZICAR for ReMo2, on the final 8×5×4 k-mesh:
       N       E                     dE             d eps       ncg     rms          rms(c)
DAV:   1    -0.646802593383E+03   -0.64680E+03   -0.26028E+01 31600   0.278E+01    0.415E+01
DAV:   2    -0.650256459538E+03   -0.34539E+01   -0.90355E+01 33776   0.330E+01    0.307E+01
DAV:   3    -0.641572473076E+03    0.86840E+01   -0.40186E+01 34440   0.240E+01    0.231E+01
DAV:   4    -0.643316982359E+03   -0.17445E+01   -0.11754E+01 32720   0.138E+01    0.357E+01
DAV:   5    -0.643216530612E+03    0.10045E+00   -0.13806E+00 33616   0.512E+00    0.348E+01
DAV:   6    -0.643368107278E+03   -0.15158E+00   -0.31989E-01 33720   0.189E+00    0.399E+01
DAV:   7    -0.642706321155E+03    0.66179E+00   -0.19176E+00 33464   0.568E+00    0.128E+01
DAV:   8    -0.642413140200E+03    0.29318E+00   -0.12441E+00 34184   0.575E+00    0.677E+00
DAV:   9    -0.642412827738E+03    0.31246E-03   -0.51479E-01 33552   0.255E+00    0.403E+00
DAV:  10    -0.642424319039E+03   -0.11491E-01   -0.69044E-02 32472   0.982E-01    0.432E+00
DAV:  11    -0.642427951187E+03   -0.36321E-02   -0.28962E-02 33240   0.558E-01    0.614E+00
DAV:  12    -0.642422069163E+03    0.58820E-02   -0.46632E-02 32072   0.121E+00    0.831E+00
DAV:  13    -0.642420527923E+03    0.15412E-02   -0.15469E-02 31640   0.652E-01    0.611E+00
DAV:  14    -0.642414878109E+03    0.56498E-02   -0.53651E-02 30528   0.120E+00    0.278E+00
DAV:  15    -0.642405119979E+03    0.97581E-02   -0.30495E-02 32904   0.626E-01    0.201E+00
DAV:  16    -0.642399586404E+03    0.55336E-02   -0.13326E-02 30912   0.672E-01    0.329E+00
DAV:  17    -0.642396163539E+03    0.34229E-02   -0.77932E-03 33688   0.484E-01    0.303E+00
DAV:  18    -0.642393396226E+03    0.27673E-02   -0.66348E-03 30296   0.345E-01    0.281E+00
DAV:  19    -0.642392960801E+03    0.43542E-03   -0.13825E-03 35408   0.159E-01    0.254E+00
DAV:  20    -0.642391911637E+03    0.10492E-02   -0.11359E-03 30248   0.156E-01    0.162E+00
DAV:  21    -0.642391172450E+03    0.73919E-03   -0.29682E-03 30712   0.228E-01    0.388E-01
DAV:  22    -0.642390963113E+03    0.20934E-03   -0.13722E-03 30864   0.185E-01    0.540E-01
DAV:  23    -0.642390941921E+03    0.21192E-04   -0.30422E-04 33232   0.883E-02    0.398E-01
DAV:  24    -0.642390944812E+03   -0.28914E-05   -0.78812E-05 26592   0.498E-02    0.213E-01
DAV:  25    -0.642390934327E+03    0.10485E-04   -0.98630E-05 24624   0.507E-02    0.610E-02
DAV:  26    -0.642390938324E+03   -0.39975E-05   -0.69991E-05 28800   0.367E-02    0.485E-02
DAV:  27    -0.642390941092E+03   -0.27676E-05   -0.19355E-05 20072   0.271E-02
   1 F= -.64239094E+03 E0= -.64235649E+03  d E =-.689004E-01

ReMo, as DFT relaxed it:
P42/mmc; a 4.915, b 4.915, c 5.033, α 90.0, β 90.0, γ 90.0
Re 2e 0.000 0.000 0.250
Re 2c 0.500 0.000 0.500
Mo 4k 0.500 0.750 0.000
Re has 12 or 14 neighbours at 2.52–3.02 Å; Mo has 14 neighbours at 2.46–3.06 Å.

The relaxation of ReMo on the coarser k-mesh, printed by the script:
step   energy/eV  volume/Å³  force/(eV/Å)  pressure/GPa  cycles
   1  -321.86649    122.425        0.0656        -2.188      14
   2  -321.87787    121.531        0.0208         0.205      12
   3  -321.87789    121.604        0.0081         0.001      17

VASP's OSZICAR for ReMo, on the final 7×7×7 k-mesh:
       N       E                     dE             d eps       ncg     rms          rms(c)
DAV:   1    -0.322659093814E+03   -0.32266E+03   -0.61668E+00  9016   0.173E+01    0.431E+01
DAV:   2    -0.322813074827E+03   -0.15398E+00   -0.10541E+01  9640   0.151E+01    0.420E+01
DAV:   3    -0.321835538617E+03    0.97754E+00   -0.37273E+00  9792   0.898E+00    0.353E+01
DAV:   4    -0.322553711515E+03   -0.71817E+00   -0.29919E+00  8856   0.768E+00    0.103E+01
DAV:   5    -0.321911908272E+03    0.64180E+00   -0.30777E+00  8552   0.639E+00    0.764E+00
DAV:   6    -0.321897905840E+03    0.14002E-01   -0.32478E-01  8376   0.285E+00    0.298E+00
DAV:   7    -0.321904816499E+03   -0.69107E-02   -0.25369E-02  8720   0.746E-01    0.171E+00
DAV:   8    -0.321905052405E+03   -0.23591E-03   -0.22324E-03  9792   0.236E-01    0.719E-01
DAV:   9    -0.321905092416E+03   -0.40010E-04   -0.25040E-04  8800   0.102E-01    0.153E-01
DAV:  10    -0.321905094574E+03   -0.21580E-05   -0.29574E-05  7032   0.304E-02    0.107E-01
DAV:  11    -0.321905093424E+03    0.11497E-05   -0.36430E-06  4880   0.149E-02
   1 F= -.32190509E+03 E0= -.32188438E+03  d E =-.414335E-01

ReMo3, as DFT relaxed it:
Pm-3n; a 4.984, b 4.984, c 4.984, α 90.0, β 90.0, γ 90.0
Re 2a 0.000 0.000 0.000
Mo 6c 0.250 0.000 0.500
Re has 12 neighbours at 2.79 Å; Mo has 14 neighbours at 2.49–3.05 Å.

The relaxation of ReMo3 on the coarser k-mesh, printed by the script:
step   energy/eV  volume/Å³  force/(eV/Å)  pressure/GPa  cycles
   1  -267.56673    124.059             0        -0.612      10
   2  -267.56744    123.786             0         0.049      14

VASP's OSZICAR for ReMo3, on the final 7×7×7 k-mesh:
       N       E                     dE             d eps       ncg     rms          rms(c)
DAV:   1    -0.267707159687E+03   -0.26771E+03   -0.25893E+00  4000   0.113E+01    0.330E+01
DAV:   2    -0.267706647029E+03    0.51266E-03   -0.95479E-01  4992   0.557E+00    0.318E+01
DAV:   3    -0.267634971308E+03    0.71676E-01   -0.66964E-01  5328   0.327E+00    0.246E+01
DAV:   4    -0.267640110666E+03   -0.51394E-02   -0.46445E-01  5024   0.402E+00    0.131E+01
DAV:   5    -0.267588574171E+03    0.51536E-01   -0.14498E-01  5056   0.251E+00    0.329E+00
DAV:   6    -0.267591850610E+03   -0.32764E-02   -0.48962E-03  4016   0.331E-01    0.219E+00
DAV:   7    -0.267591923188E+03   -0.72578E-04   -0.29799E-04  4576   0.106E-01    0.681E-02
DAV:   8    -0.267591912271E+03    0.10916E-04   -0.40185E-05  4480   0.403E-02    0.488E-02
DAV:   9    -0.267591915899E+03   -0.36276E-05   -0.29118E-06  2592   0.985E-03    0.767E-02
DAV:  10    -0.267591917121E+03   -0.12220E-05   -0.88650E-07  2336   0.106E-02
   1 F= -.26759192E+03 E0= -.26758061E+03  d E =-.226208E-01

The lowest states of the two searches for ReMo5, in the potential:
group  atoms  Å³/atom  meV/atom
Cmmm      24    15.47       0.0
P-3m1      6    15.47       0.4
P-3m1      6    15.47       0.4
C2/m      24    15.47       0.4
C2/m      24    15.47       0.4
Pmmm      24    15.47       0.5
C2/m      24    15.47       0.5
C2/m      24    15.47       0.5
C2/c      24    15.46       0.5
P21/m     12    15.47       0.6
P2/m      24    15.47       0.7
P3m1      18    15.47       0.8

The lowest of them:
Cmmm; a 6.277, b 26.640, c 4.440, α 90.0, β 90.0, γ 90.0
Re 4j 0.500 0.833 0.500
Re 4i 0.000 0.917 0.000
Mo 4i 0.500 0.916 0.000
Mo 4j 0.000 0.834 0.500
Mo 8p 0.250 0.833 0.000
Mo 4f 0.750 0.750 0.500
Mo 4g 0.250 0.000 0.000
Mo 4i 0.000 0.750 0.000
Mo 8q 0.750 0.917 0.500
Mo 2c 0.500 0.000 0.500
Mo 2d 0.000 0.000 0.500
Re has 14 neighbours at 2.72–3.14 Å; Mo has 14 neighbours at 2.71–3.15 Å.

The lowest states of the two searches for ReMo3, in the potential:
group   atoms  Å³/atom  meV/atom
Pm-3n       8    15.54       0.0
Pm-3n       8    15.54       0.0
Fm-3m       4    15.39       0.9
Fm-3m       4    15.39       0.9
P4/mmm     16    15.39       3.8
R3m        16    15.39       3.9
I4/mmm      8    15.39       4.1
I4/mmm      8    15.39       4.1
P4/mmm     28    15.39       4.6
P4/mmm     28    15.39       4.9
C2/m        8    15.39       5.2
P2/m       20    15.39       5.4

The lowest of them:
Pm-3n; a 4.991, b 4.991, c 4.991, α 90.0, β 90.0, γ 90.0
Re 2a 0.000 0.000 0.000
Mo 6c 0.250 0.000 0.500
Re has 12 neighbours at 2.79 Å; Mo has 14 neighbours at 2.50–3.06 Å.

The lowest states of the two searches for ReMo2, in the potential:
group  atoms  Å³/atom  meV/atom
C2/m      18    15.32       0.0
P21/m     18    15.32       0.5
P-3m1      9    15.32       0.8
Cm        18    15.31       1.0
P-3m1      3    15.32       1.1
P-3m1      3    15.32       1.1
Cmcm       6    15.32       1.7
P-3m1      6    15.32       2.0
P1        24    15.32       2.4
P-3m1     12    15.32       2.9
Pm        24    15.32       3.0
Pm        24    15.32       3.0

The lowest of them:
C2/m; a 17.975, b 4.424, c 7.665, α 90.0, β 115.2, γ 90.0
Re 4i 0.332 0.000 0.332
Re 4i 0.111 0.500 0.945
Re 4i 0.389 0.500 0.557
Mo 4i 0.056 0.000 0.721
Mo 4i 0.223 0.500 0.388
Mo 4i 0.445 0.000 0.777
Mo 2d 0.000 0.500 0.500
Mo 4i 0.167 0.000 0.166
Mo 4i 0.222 0.000 0.890
Mo 2a 0.000 0.000 0.000
Re has 14 neighbours at 2.69–3.14 Å; Mo has 14 neighbours at 2.69–3.14 Å.

The lowest states of the two searches for ReMo, in the potential:
group    atoms  Å³/atom  meV/atom
P42/mmc      8    15.30       0.0
P42/mmc      8    15.30       0.0
Pm          24    15.31       2.2
Pm          24    15.31       2.2
P1          24    15.31       2.9
P1          24    15.31       3.1
P1          24    15.31       3.1
Pm          32    15.31       3.4
P1          16    15.32       3.9
P1          16    15.32       3.9
Pm          24    15.31       4.3
P1          24    15.32       4.5

The lowest of them:
P42/mmc; a 4.939, b 4.939, c 5.019, α 90.0, β 90.0, γ 90.0
Re 2e 0.000 0.000 0.250
Re 2c 0.500 0.000 0.500
Mo 4k 0.500 0.750 0.000
Re has 12 or 14 neighbours at 2.51–3.03 Å; Mo has 14 neighbours at 2.47–3.06 Å.

The lowest states of the two searches for Re2Mo, in the potential:
group  atoms  Å³/atom  meV/atom
Pm        24    15.05       0.0
Pm        24    15.05       0.4
Pm        24    15.05       0.6
Pm        24    15.05      12.0
Pm        24    15.05      12.7
Pm        24    15.04      14.2
P1        24    15.07      46.1
P1        24    15.07      46.1
P1        24    15.08      49.0
P1        24    15.08      50.3
P1        24    15.07      52.6
P1        24    15.08      52.8

The lowest of them:
Pm; a 2.744, b 4.446, c 29.610, α 90.0, β 90.9, γ 90.0
Re 1b 0.500 0.500 0.185
Re 1b 0.957 0.500 0.105
Re 1a 0.458 0.000 0.134
Re 1b 0.442 0.500 0.025
Re 1a 0.949 0.000 0.053
Re 1b 0.220 0.500 0.267
Re 1b 0.391 0.500 0.700
Re 1a 0.893 0.000 0.729
Re 1b 0.915 0.500 0.615
Re 1a 0.352 0.000 0.650
Re 1b 0.930 0.500 0.944
Re 1a 0.434 0.000 0.971
Re 1b 0.416 0.500 0.863
Re 1a 0.920 0.000 0.890
Re 1b 0.902 0.500 0.781
Re 1a 0.407 0.000 0.809
Mo 1a 0.904 0.000 0.220
Mo 1b 0.589 0.500 0.439
Mo 1a 0.928 0.000 0.482
Mo 1b 0.908 0.500 0.353
Mo 1a 0.246 0.000 0.395
Mo 1a 0.569 0.000 0.308
Mo 1b 0.268 0.500 0.526
Mo 1a 0.613 0.000 0.567
Re has 10 to 14 neighbours at 2.55–3.28 Å; Mo has 8 to 14 neighbours at 2.55–3.17 Å.

The lowest states of the two searches for BaRe2, in the potential:
group  atoms  Å³/atom  meV/atom
P1        48    28.85       0.0
P1        48    28.90       0.3
P1        48    28.84       1.9
P-1       48    26.02       6.9
P1        48    26.03      10.8
P1        48    28.85      11.3
P1        54    29.11      49.4
Cm        54    30.47      49.9
P1        54    29.30      51.4
P1        36    29.42      51.8
Cm        54    29.64      55.9
P1        36    28.46      56.1

The lowest of them:
P1; a 7.280, b 7.281, c 26.631, α 96.6, β 92.9, γ 98.1
Ba 0.435 0.605 0.542
Ba 0.914 0.567 0.455
Ba 0.066 0.267 0.231
Ba 0.691 0.896 0.760
Ba 0.956 0.645 0.630
Ba 0.392 0.525 0.366
Ba 0.655 0.665 0.232
Ba 0.783 0.399 0.764
Ba 0.456 0.146 0.630
Ba 0.892 0.027 0.366
Ba 0.157 0.771 0.236
Ba 0.282 0.501 0.760
Ba 0.934 0.106 0.541
Ba 0.414 0.066 0.454
Ba 0.567 0.166 0.236
Ba 0.193 0.002 0.764
Re 0.044 0.330 0.043
Re 0.797 0.576 0.041
Re 0.065 0.083 0.954
Re 0.316 0.828 0.954
Re 0.124 0.626 0.873
Re 0.378 0.373 0.874
Re 0.233 0.529 0.124
Re 0.978 0.781 0.122
Re 0.546 0.832 0.042
Re 0.419 0.453 0.041
Re 0.690 0.955 0.953
Re 0.943 0.706 0.955
Re 0.504 0.752 0.871
Re 0.884 0.878 0.874
Re 0.602 0.661 0.119
Re 0.483 0.286 0.122
Re 0.172 0.705 0.043
Re 0.919 0.953 0.041
Re 0.189 0.454 0.953
Re 0.443 0.207 0.955
Re 0.003 0.249 0.870
Re 0.260 0.998 0.876
Re 0.112 0.151 0.120
Re 0.858 0.411 0.126
Re 0.672 0.205 0.042
Re 0.297 0.078 0.042
Re 0.564 0.582 0.954
Re 0.817 0.329 0.953
Re 0.629 0.131 0.873
Re 0.750 0.508 0.876
Re 0.737 0.034 0.123
Re 0.357 0.907 0.125
Ba has 5 to 11 neighbours at 3.00–4.78 Å; Re has 10 to 12 neighbours at 2.57–3.81 Å.

The lowest states of the two searches for BaRe, in the potential:
group  atoms  Å³/atom  meV/atom
P1        24    38.21       0.0
Cm        18    38.24       1.9
P1        24    38.24       3.2
P1        24    38.24       3.7
P1        24    38.23       3.9
Cm        18    38.30       6.7
Cm        24    38.25       7.1
P1        18    38.33       7.5
R-3m       6    38.25       9.7
R-3m       6    38.25       9.7
P1        18    38.34      11.7
P-3m1      6    38.44      13.9

The lowest of them:
P1; a 4.410, b 4.410, c 54.443, α 90.0, β 90.0, γ 60.0
Ba 0.088 0.662 0.789
Ba 0.420 0.002 0.869
Ba 0.072 0.678 0.606
Ba 0.417 0.000 0.246
Ba 0.416 0.002 0.045
Ba 0.420 0.996 0.686
Ba 0.417 0.002 0.423
Ba 0.738 0.346 0.502
Ba 0.753 0.335 0.972
Ba 0.081 0.667 0.112
Ba 0.748 0.332 0.179
Ba 0.750 0.336 0.319
Re 0.421 0.995 0.745
Re 0.088 0.662 0.729
Re 0.754 0.335 0.912
Re 0.087 0.668 0.920
Re 0.738 0.346 0.562
Re 0.755 0.329 0.737
Re 0.750 0.336 0.379
Re 0.084 0.669 0.371
Re 0.071 0.679 0.546
Re 0.405 0.012 0.554
Re 0.420 0.002 0.928
Re 0.417 0.002 0.363
Ba has 12 or 13 neighbours at 3.25–4.74 Å; Re has 6 or 10 neighbours at 2.58–3.49 Å.

The lowest states of the two searches for BaRe6, in the potential:
group  atoms  Å³/atom  meV/atom
P-1       42    21.50       0.0
P1        42    21.52       0.1
P1        42    21.81       0.9
P-1       42    20.03      19.0
P1        42    20.29      20.1
P-1       56    19.26      21.7
P1        56    19.36      21.8
Cm        56    19.39      22.0
P1        42    20.32      29.6
P1        42    20.53      39.4
P1        42    20.19      40.2
P1        42    20.36      41.6

The lowest of them:
P-1; a 4.414, b 8.223, c 25.128, α 83.7, β 85.0, γ 90.0
Ba 2i 0.928 0.952 0.644
Ba 2i 0.927 0.452 0.644
Ba 2i 0.425 0.749 0.500
Re 2i 0.185 0.123 0.129
Re 2i 0.330 0.719 0.839
Re 2i 0.377 0.918 0.745
Re 2i 0.282 0.855 0.935
Re 2i 0.234 0.989 0.032
Re 2i 0.766 0.677 0.968
Re 2i 0.137 0.922 0.226
Re 2i 0.863 0.739 0.774
Re 2i 0.669 0.945 0.161
Re 2i 0.185 0.791 0.129
Re 2i 0.330 0.387 0.839
Re 2i 0.378 0.588 0.744
Re 2i 0.622 0.750 0.256
Re 2i 0.282 0.521 0.935
Re 2i 0.234 0.656 0.032
Re 2i 0.717 0.811 0.065
Re 2i 0.138 0.592 0.224
Re 2i 0.814 0.544 0.871
Ba has 10 to 12 neighbours at 3.29–4.85 Å; Re has 10 to 12 neighbours at 2.69–3.60 Å.

The lowest states of the two searches for BaMo2, in the potential:
group   atoms  Å³/atom  meV/atom
P4/nmm     18    29.99       0.0
I4/mmm     18    29.98       5.9
P-1        24    29.72      66.6
Cm         24    29.34      85.4
Cm         24    30.78      88.7
P-3m1      12    30.65      89.2
P1         24    30.78      89.3
P1         24    30.93      90.5
P4/nmm     12    29.47     116.1
I4/mmm     12    29.38     142.6
Cm         18    27.12     163.9
Imm2       18    29.92     175.5

The lowest of them:
Cm; a 6.246, b 6.246, c 27.676, α 90.0, β 90.0, γ 90.0
Ba 2a 0.056 0.000 0.557
Ba 2a 0.555 0.000 0.443
Ba 2a 0.056 0.000 0.328
Ba 2a 0.556 0.000 0.218
Ba 2a 0.056 0.000 0.782
Ba 2a 0.556 0.000 0.672
Mo 2a 0.556 0.000 0.835
Mo 4b 0.307 0.250 0.886
Mo 4b 0.307 0.250 0.114
Mo 2a 0.057 0.000 0.165
Mo 2a 0.557 0.000 0.059
Mo 2a 0.057 0.000 0.941
Mo 2a 0.557 0.000 0.945
Mo 2a 0.057 0.000 0.055
Mo 4b 0.307 0.750 0.000
Ba has 12 or 16 neighbours at 3.45–4.45 Å; Mo has 9 to 14 neighbours at 2.61–3.62 Å.

The lowest states of the two searches for BaMo6, in the potential:
group  atoms  Å³/atom  meV/atom
R3m       28    22.14       0.0
R3m       28    22.34      19.6
C2        21    22.03      46.8
Cm        21    22.11      47.9
Cm        42    21.43      57.0
Cm        42    21.39      60.3
Pm        42    21.82      65.3
Cm        28    22.29      68.8
Cm        21    22.30      72.8
Cm        21    22.35      73.8
Cm        21    22.36      73.9
Cm        21    22.42      74.9

The lowest of them:
R3m; a 4.447, b 4.447, c 108.576, α 90.0, β 90.0, γ 120.0
Ba 3a 0.000 0.000 0.005
Ba 3a 0.333 0.667 0.303
Ba 3a 0.000 0.000 0.270
Ba 3a 0.333 0.667 0.235
Mo 3a 0.333 0.667 0.074
Mo 3a 0.333 0.667 0.049
Mo 3a 0.000 0.000 0.066
Mo 3a 0.667 0.333 0.032
Mo 3a 0.667 0.333 0.108
Mo 3a 0.000 0.000 0.215
Mo 3a 0.333 0.667 0.200
Mo 3a 0.000 0.000 0.116
Mo 3a 0.000 0.000 0.040
Mo 3a 0.000 0.000 0.192
Mo 3a 0.667 0.333 0.133
Mo 3a 0.000 0.000 0.141
Mo 3a 0.333 0.667 0.175
Mo 3a 0.667 0.333 0.183
Mo 3a 0.333 0.667 0.125
Mo 3a 0.667 0.333 0.208
Mo 3a 0.333 0.667 0.099
Mo 3a 0.667 0.333 0.057
Mo 3a 0.333 0.667 0.026
Mo 3a 0.333 0.667 0.150
Mo 3a 0.000 0.000 0.166
Mo 3a 0.667 0.333 0.158
Mo 3a 0.667 0.333 0.083
Mo 3a 0.000 0.000 0.091
Ba has 12 or 16 neighbours at 3.40–4.64 Å; Mo has 8 to 14 neighbours at 2.51–3.79 Å.
